# Optical properties: Sr3V5F26, polymorph S10

The nominal charges in Sr3V5F26 are Sr +2, V +4 and F -1.

Optical properties of Sr3V5F26 in polymorph S10
Structure: S10 (P-1), 34 atoms
Spins: parallel, as relaxed; U − J: V 4.5 eV, as calculated in VASP for this composition, chosen within the range tried to match HSE06's gap
Method: independent electrons in r²SCAN+rVV10+U, shifted by 0.01 eV to HSE06's gap
Left out: excitons, local fields (not in the ±; a field response has them), transitions that need a phonon, spin–orbit coupling in the spectrum, bands over 29 eV up, transitions within an open shell
Not converged: absorption just above the edge, and so its onset and a film's efficiency


VASP, diagonal of the static dielectric tensor before the shift (principal values and birefringence use the whole tensor)
     E(ev)        X           Y           Z
    0.000000    2.621232    2.429997    2.526071

VASP, HSE06's levels at the band edges (eV)
 spin component 1
 k-point     9 :       0.2000    0.0000    0.0000
  band No.  band energies     occupation
    140      -0.5847      1.00000
    141       0.0230      1.00000
    142       2.8379      0.00000
    143       2.8799      0.00000
 spin component 1
 k-point    10 :      -0.4000    0.0000    0.3333
  band No.  band energies     occupation
    140      -0.5832      1.00000
    141       0.0198      1.00000
    142       2.8306      0.00000
    143       2.8851      0.00000

Direct transitions in r²SCAN+rVV10+U, with oscillator strengths f along x, y, z
lowest: 2.804 eV at Γ in spin 1, (V d 58% and F p 42%) → (V d 85% and F p 13%), f = 0.0000, 0.0000, 0.0000
no single one among the 20 lowest at each point (from at most the 11 highest filled bands to at most the 7 lowest empty ones) has f ≥ 0.05

First and highest prominent peaks of the mean ε₂ below 13 eV
5.58 eV: 1.95, F p → V d 81% and F p → F p 14%
6.38 eV: 2.00, F p → V d 82% and F p → F p 13%
8.58 eV: 2.59, F p → V d 72% and F p → F p 16%

Gap within each spin, in r²SCAN+U and in HSE06, both at 500 eV on a 3×2×2 mesh plus the band edges' points, with no rVV10 (eV)
spin 1: 2.81, 2.81
spin 2: 4.51, 5.48
with every transition shifted by one spin's change, 0.97 eV: mean permittivity 2.39, mean index at 589 nm 1.567

Colour of daylight after 10 µm (CIELAB)
after the shift: L* 100, a* -8, b* 15
with no shift: L* 100, a* -8, b* 15

Values (± is the change between k-meshes, and at least the last digit)
Gap in r²SCAN+rVV10+U (eV): 2.80
Gap in HSE06 (eV): 2.81 ± 0.01
Least direct gap after the shift (eV): 2.81 ± 0.01
Mean electronic permittivity after the shift: 2.52 ± 0.01
Most that the missing bands could add to it, by the sum rule: 0.55
Mean permittivity with no shift: 2.53
Mean index at 589 nm: 1.619 ± 0.001
Birefringence at 589 nm without local fields: 0.111 ± 0.001
Abbe number: 25 ± 1
Energy at which absorption first reaches 1 per µm (eV): 4.38 ± 0.01
Absorption 0.5 eV above the least direct gap (1/µm): 0.0 ± 0.1
Ideal solar efficiency of a 500 nm film (%): 0.8 ± 0.1
Solar limit of a perfect absorber with the same gap (%): 7.0 ± 0.1



Wall time and hardware
r²SCAN+rVV10+U, self-consistent (for the spectrum), in VASP at 600 eV, 34 atoms of S10 (P-1), 23 k-points, 174 bands: 1215 s on 60 CPU cores (Intel(R) Xeon(R) Processor)
r²SCAN+rVV10+U, dielectric function at the held density (for the spectrum), in VASP at 600 eV, 34 atoms of S10 (P-1), 6 k-points, 285 bands: 182 s on 60 CPU cores (Intel(R) Xeon(R) Processor)
r²SCAN+rVV10+U, dielectric function at the held density (for the spectrum), in VASP at 600 eV, 34 atoms of S10 (P-1), 16 k-points, 300 bands: 671 s on 60 CPU cores (Intel(R) Xeon(R) Processor)
r²SCAN+rVV10+U, dipoles at single k-points at the held density (for the spectrum), in VASP at 600 eV, 34 atoms of S10 (P-1), 3 k-points, 180 bands: 166 s on 60 CPU cores (Intel(R) Xeon(R) Processor)
r²SCAN+U, self-consistent (for HSE06's gap), in VASP at 500 eV, 34 atoms of S10 (P-1), 8 k-points, 174 bands: 169 s on 60 CPU cores (Intel(R) Xeon(R) Processor)
r²SCAN+U, continued with the band edges' points (for HSE06's gap), in VASP at 500 eV, 34 atoms of S10 (P-1), 10 k-points, 174 bands: 100 s on 60 CPU cores (Intel(R) Xeon(R) Processor)
HSE06, self-consistent from converged r²SCAN+U orbitals (for HSE06's gap), in VASP at 500 eV, 34 atoms of S10 (P-1), 10 k-points, 168 bands: 1996 s on 60 CPU cores (Intel(R) Xeon(R) Processor)
r²SCAN+U, self-consistent (for the error bar of HSE06's gap), in VASP at 500 eV, 34 atoms of S10 (P-1), 2 k-points, 180 bands: 123 s on 60 CPU cores (Intel(R) Xeon(R) Processor)
r²SCAN+U, continued with the band edges' points (for the error bar of HSE06's gap), in VASP at 500 eV, 34 atoms of S10 (P-1), 4 k-points, 180 bands: 105 s on 60 CPU cores (Intel(R) Xeon(R) Processor)
HSE06, self-consistent from converged r²SCAN+U orbitals (for the error bar of HSE06's gap), in VASP at 500 eV, 34 atoms of S10 (P-1), 4 k-points, 165 bands: 252 s on 60 CPU cores (Intel(R) Xeon(R) Processor)

Further known sources of error: the limited number of empty bands.
